# A set of vacancies for F3-1: Lu6GeAu

Its self-consistent runs, the preliminary ones and those for corrections included. Energies and band edges depend on the cutoff and k-points, and different programs and functionals share no zero
| Program | Functional | Cutoff (eV) | Cell | Å³/atom | k-points | Energy (eV) | Pressure (GPa) | Largest force (eV/Å) |
| --- | --- | --- | --- | --- | --- | --- | --- | --- |
| Our DFT code | r2scan+rvv10 | 500 | Lu12Au2Ge2 | 25.253 | 12 | −211822.79610 | −0.570 | 0.0593 |
| Our DFT code | r2scan+rvv10 | 500 | Lu12Au2Ge2 | 25.044 | 35 | −211822.80423 | −0.005 | 0.0049 |
| Our DFT code | r2scan+rvv10 | 500 | Lu12Au2Ge2 | 25.044 | 69 | −211822.80527 | −0.004 | 0.0094 |
| Our DFT code | r2scan+rvv10 | 500 | Lu35Au6Ge6 | 25.577 | 10 | −620725.75905 | −0.573 | 0.0101 |
| Our DFT code | r2scan+rvv10 | 500 | Lu35Au6Ge6 | 25.577 | 10 | −620725.61641 | −0.703 | 0.0252 |
| Our DFT code | r2scan+rvv10 | 500 | Lu35Au6Ge6 | 25.577 | 10 | −620725.47432 | −0.349 | 0.0121 |
| Our DFT code | r2scan+rvv10 | 500 | Lu12Au2Ge2 | 25.044 | 112 | −211822.80394 | 0.010 | 0.0122 |
| Our DFT code | r2scan+rvv10 | 500 | Lu12Au2Ge2 | 25.044 | 43 | −211822.80495 |  |  |
| Our DFT code | r2scan+rvv10 | 500 | Lu12Au2Ge2 | 25.044 | 18 | −211822.79976 | 0.016 | 0.0177 |
| Our DFT code | r2scan+rvv10 | 500 | Lu35Au6Ge6 | 25.577 | 68 | −620725.77698 | −0.578 | 0.0138 |
| Our DFT code | r2scan+rvv10 | 500 | Lu35Au6Ge6 | 25.577 | 68 | −620725.62940 | −0.708 | 0.0259 |
| Our DFT code | r2scan+rvv10 | 500 | Lu36Au6Ge6 | 25.044 | 10 | −635468.39927 | 0.005 | 0.0097 |
| Our DFT code | r2scan+rvv10 | 500 | Lu36Au5Ge6 | 25.577 | 10 | −622304.89597 | −0.323 | 0.0074 |
| Our DFT code | r2scan+rvv10 | 500 | Lu36Au5Ge6 | 25.577 | 68 | −622304.90471 | −0.327 | 0.0164 |
| Our DFT code | r2scan+rvv10 | 500 | Lu36Au6Ge6 | 25.044 | 10 | −635468.39952 | 0.003 | 0.0068 |
| Our DFT code | r2scan+rvv10 | 500 | Lu36Au6Ge5 | 25.577 | 10 | −631163.51218 | −0.293 | 0.0160 |
| Our DFT code | r2scan+rvv10 | 500 | Lu36Au6Ge5 | 25.577 | 68 | −631163.51923 | −0.298 | 0.0225 |
| Our DFT code | r2scan+rvv10 | 500 | Lu36Au6Ge6 | 25.044 | 10 | −635468.39957 | 0.003 | 0.0059 |
